# A search for the first reaction for S24: Zn4HI7

Its self-consistent runs, the preliminary ones and those for corrections included. Energies and band edges depend on the cutoff and k-points, and different programs and functionals share no zero
| Program | Functional | Cutoff (eV) | Cell | Å³/atom | k-points | Energy (eV) | Pressure (GPa) | Largest force (eV/Å) |
| --- | --- | --- | --- | --- | --- | --- | --- | --- |
| VASP | r2scan+rvv10 (spin) | 500 | H2 | 11.780 | 30 | −6.81535 |  | 0.0908 |
| VASP | r2scan+rvv10 | 600 | H2 | 12.342 | 18 | −6.82594 | −0.005 | 0.0026 |
| VASP | r2scan+rvv10 | 600 | H2 | 92.853 | 18 | −6.81724 | 0.263 | 0.1970 |
| VASP | r2scan+rvv10 | 600 | H2 | 10.020 | 6 | −6.82759 | 0.105 | 0.0569 |
| VASP | r2scan+rvv10 | 600 | H2 | 62.353 | 22 | −6.81759 | 0.245 | 0.1368 |
| VASP | r2scan+rvv10 | 600 | H2 | 10.009 | 6 | −6.82735 | −0.020 | 0.0060 |
| VASP | r2scan+rvv10 (spin) | 500 | Zn16I32 | 40.875 | 3 | −946.56998 |  | 0.0246 |
| VASP | r2scan+rvv10 | 600 | Zn16I32 | 37.110 | 3 | −947.02758 | 0.010 | 0.0021 |
| VASP | r2scan+rvv10 | 600 | Zn16I32 | 37.110 | 5 | −947.13273 | −0.063 | 0.0105 |
| VASP | r2scan+rvv10 | 600 | C1O2 | 650.000 | 1 | −25.19197 | −0.000 | 0.0070 |
| VASP | r2scan+rvv10 | 600 | C1O2 | 650.000 | 1 | −25.19197 | −0.000 | 0.0072 |
| VASP | r2scan+rvv10 (spin) | 500 | C4O8 | 17.268 | 4 | −101.83379 |  | 0.3835 |
| VASP | r2scan+rvv10 | 600 | C4O8 | 13.412 | 4 | −102.13509 | −0.075 | 0.0238 |
| VASP | r2scan+rvv10 | 600 | C4O8 | 13.446 | 4 | −102.13466 | −0.008 | 0.0006 |
| VASP | r2scan+rvv10 | 600 | C4O8 | 13.446 | 15 | −102.13500 | −0.185 | 0.0004 |
| VASP | r2scan+rvv10 (spin) | 500 | C4O8 | 14.733 | 6 | −102.00402 |  | 0.3249 |
| VASP | r2scan+rvv10 | 600 | C4O8 | 13.441 | 4 | −102.13432 | −0.038 | 0.0099 |
| VASP | r2scan+rvv10 | 600 | C4O8 | 13.441 | 15 | −102.13514 | −0.208 | 0.0097 |
| VASP | r2scan+rvv10 (spin) | 500 | C2O4 | 14.759 | 18 | −50.96311 |  | 0.3321 |
| VASP | r2scan+rvv10 | 600 | C2O4 | 13.429 | 15 | −51.01568 | −0.078 | 0.0307 |
| VASP | r2scan+rvv10 | 600 | C2O4 | 13.429 | 60 | −51.01582 | −0.232 | 0.0301 |
| VASP | r2scan+rvv10 (spin) | 500 | H24O12 | 7.553 | 6 | −189.25167 |  | 0.1471 |
| VASP | r2scan+rvv10 | 600 | H24O12 | 7.623 | 6 | −189.36414 | 0.038 | 0.0126 |
| VASP | r2scan+rvv10 | 600 | H24O12 | 7.623 | 16 | −189.36403 | −0.232 | 0.0126 |
| VASP | r2scan+rvv10 (spin) | 500 | Zn2O2 | 11.788 | 21 | −35.15906 |  | 0.0176 |
| VASP | r2scan+rvv10 | 600 | Zn2O2 | 11.757 | 10 | −35.15202 | −0.087 | 0.0009 |
| VASP | r2scan+rvv10 | 600 | Zn2O2 | 11.757 | 48 | −35.15797 | −0.015 | 0.0007 |
| VASP | r2scan+rvv10 (spin) | 500 | Zn14H20C4O32 | 9.545 | 6 | −508.46206 |  | 0.3522 |
| VASP | r2scan+rvv10 | 600 | Zn14H20C4O32 | 9.045 | 4 | −509.01756 | −0.008 | 0.0155 |
| VASP | r2scan+rvv10 | 600 | Zn14H20C4O32 | 9.045 | 14 | −509.02119 | −0.075 | 0.0202 |
| VASP | r2scan+rvv10 | 600 | O1H2 | 650.000 | 1 | −15.06426 | −0.002 | 0.0012 |
